# Excerpts of the magnetic runs: V2Fe5Te2S8 (part 4 of 4)

These runs are our DFT code's, and start from VASP's structure. Unless another functional is named they are based on r²SCAN, with a Hubbard U where the polymorph has one.

The nominal charges in V2Fe5Te2S8 are V +5, Fe +2, Te -2 and S -2.

U-ramping in r²SCAN+U, polymorph S693
share of U  E (eV)        gap (eV)
0           -99017.16385  0.0
0.1         -99014.16907  0.0
0.2         -99011.46285  0.0
0.4         -99006.59706  0.0
0.6         -99002.16769  0.0
0.8         -98998.06549  0.0
1           -98994.22357  0.0

The routes to the ground state at that U, polymorph S693. Each is named for its start, which the run is free to leave. The fillings tried have the nominal charge's count of electrons, or one within an electron of it. Where none of them beat the state that the search began with, an element's lowest filling is that state's
route                          E (eV)        gap (eV)  moments (μB)
lowest of all                  -98994.85829  0.0       S |m| 0.09 to 0.17 V -1.87,-2.29,-2.31,-1.87 Fe |m| 3.51 to 3.60
each element's lowest filling  -98994.72488  0.0       S |m| 0.03 to 0.22 V +1.97,+2.34,+2.34,+1.99 Fe |m| 3.52 to 3.60
Our code's search              -98994.82111  0.0       S |m| 0.09 to 0.18 V -1.87,-2.28,-2.31,-1.87 Fe |m| 3.51 to 3.60
U-ramping                      -98994.22357  0.0       S |m| 0.03 to 0.17 V +1.91,+1.93,+1.93,+1.90 Fe |m| 3.43 to 3.61

Unlike fillings after relaxation of the cell and atoms in r²SCAN+U+D4, polymorph S693. The spin orders are calculated on filling 3
state      atoms  volume (Å³ an atom)  space group  E (eV)        gap (eV)  moments (μB)
filling 1  34     19.753               P1           -99002.97941  0.0       S |m| 0.02 to 0.17 V +2.07,+2.51,+2.51,+2.07 Fe |m| 3.61 to 3.66
filling 2  34     19.753               P1           -99002.97941  0.0       S |m| 0.02 to 0.17 V +2.07,+2.51,+2.51,+2.07 Fe |m| 3.61 to 3.66
filling 3  34     19.756               P1           -99002.98012  0.0       S |m| 0.02 to 0.17 V +2.07,+2.51,+2.52,+2.07 Fe |m| 3.61 to 3.66

The primitive cell to which the supercells and wavevectors below refer, and its spins, polymorph S693
a =   3.6505  -0.0072   0.0123  (Å; length 3.651)
b =  -0.0046   6.3030  -0.3638  (Å; length 6.313)
c =   0.1571  -0.4239  29.2185  (Å; length 29.222)
element  fractional position   moment (μB)
V        0.6250 0.2556 0.8108  +2.07
V        0.6513 0.3872 0.1909  +2.51
V        0.1340 0.7338 0.8075  +2.52
V        0.1401 0.8589 0.1906  +2.07
Fe       0.6252 0.2055 0.7037  +3.63
Fe       0.6406 0.4191 0.2958  +3.65
Fe       0.6186 0.1854 0.6020  +3.65
Fe       0.6247 0.4683 0.3982  +3.66
Fe       0.6180 0.1681 0.4997  +3.65
Fe       0.1252 0.7095 0.7038  +3.64
Fe       0.1372 0.9283 0.2974  +3.61
Fe       0.1163 0.6819 0.6017  +3.66
Fe       0.1294 0.9699 0.3988  +3.66
Fe       0.1223 0.6676 0.4995  +3.65

Collinear spin orders in r²SCAN+U, polymorph S693: the lowest 14 of 35, each against parallel spins in its own supercell (rows of the matrix on the primitive cell)
supercell    spins                         above parallel (meV a primitive cell)  gap (eV)
100/010/001  uuuuuudduuuddu                -481.002                               0.00
100/010/001  uuuudduuddduud                -468.887                               0.00
100/010/001  ududdduuddduud                -464.589                               0.00
100/020/001  uuuddduuddduuddddudduuddduud  -455.912                               0.00
100/010/001  uddduudduudddu                -428.800                               0.00
100/010/001  ududduuddduudd                -377.412                               0.00
100/010/001  uddudduuddduud                -332.395                               0.00
100/010/001  ududuuduuudduu                -330.019                               0.00
100/010/001  ududddududuudu                -284.928                               0.00
100/010/001  uuuuududududud                -277.738                               0.00
100/010/001  uuuuuuddduuddd                -265.013                               0.00
100/010/001  udduuududuuudu                -255.224                               0.00
100/010/001  uuuuuuuudddddu                -253.906                               0.00
100/010/001  uuuudduuudduuu                -252.904                               0.00

The order that is called the lowest from here on, polymorph S693
uuuuuudduuuddu in 100/010/001

Heisenberg fit, E = −Σ J s·s′ over pairs of unit spins within 11.75 Å, polymorph S693: 35 orders, rms energy 256.980 meV, rms miss of an order that is left out 31.746 meV
pair   distance (Å)  pairs a cell  J (meV)         error (meV)
Fe–Fe  2.96–2.99     6             -6.480          1.619
Fe–Fe  3.60–3.71     36            1.172           0.669
Fe–Fe  4.62–4.80     36            -4.114          0.454
Fe–Fe  5.12–5.16     6             -8.909          0.772
Fe–Fe  5.95–5.96     2             not determined
Fe–Fe  6.25–6.37     54            -0.533          0.562
Fe–Fe  6.87–7.07     43            not determined
Fe–Fe  7.07–7.26     11            not determined
Fe–Fe  7.27–7.34     36            not determined
Fe–Fe  7.77–7.97     32            not determined
Fe–Fe  7.97–8.17     33            not determined
Fe–Fe  8.17–8.23     7             not determined
Fe–Fe  8.53–8.71     8             not determined
Fe–Fe  8.80–8.94     10            not determined
Fe–Fe  9.10–9.29     14            not determined
Fe–Fe  9.30–9.50     8             not determined
Fe–Fe  9.53–9.73     98            not determined
Fe–Fe  9.76–9.93     12            not determined
Fe–Fe  9.97–10.17    59            not determined
Fe–Fe  10.17–10.32   22            not determined
Fe–Fe  10.38–10.58   25            not determined
Fe–Fe  10.61–10.61   2             not determined
Fe–Fe  10.84–11.03   60            not determined
Fe–Fe  11.17–11.35   37            not determined
Fe–Fe  11.38–11.56   37            not determined
Fe–Fe  11.58–11.75   18            not determined
Fe–V   3.02–3.12     4             1.249           2.105
Fe–V   4.65–4.84     21            -0.257          0.578
Fe–V   4.85–4.88     3             5.546           1.845
Fe–V   6.00–6.09     4             not determined
Fe–V   6.85–7.05     24            not determined
Fe–V   7.06–7.23     24            not determined
Fe–V   7.74–7.93     16            not determined
Fe–V   7.95–8.10     8             not determined
Fe–V   8.57–8.77     14            not determined
Fe–V   8.77–8.95     10            not determined
Fe–V   8.98–9.07     2             not determined
Fe–V   9.19–9.36     10            not determined
Fe–V   9.41–9.59     19            not determined
Fe–V   9.63–9.83     13            not determined
Fe–V   9.88–10.08    19            not determined
Fe–V   10.09–10.28   35            not determined
Fe–V   10.47–10.63   10            not determined
Fe–V   10.69–10.85   4             not determined
Fe–V   10.97–11.13   10            not determined
Fe–V   11.17–11.37   34            not determined
Fe–V   11.37–11.55   40            not determined
Fe–V   11.58–11.75   16            not determined
V–V    3.47–3.65     8             6.973           3.289
V–V    3.74–3.82     4             3.083           3.454
V–V    6.19–6.38     10            not determined
V–V    6.42–6.44     2             not determined
V–V    7.28–7.30     12            not determined
V–V    9.46–9.65     12            not determined
V–V    9.66–9.82     12            not determined
V–V    10.75–10.95   8             not determined
V–V    11.02–11.17   6             not determined
V–V    11.59–11.74   9             not determined

Our DFT code, HSE06, polymorph S693, the lowest order, run in supercell 100/010/001
Crystal: 34 atoms, lattice volume = 671.718 Å³
Magnetization: 17.5000 μB (194.7500 up, 177.2500 down)
Absolute magnetization: 48.6933 μB (∫|ρ↑−ρ↓|, with the PAW one-centre terms)
E sigma→0 (E₀):  -98837.997425 eV

Our DFT code, HSE06, polymorph S693, a rival (uuuudduuddduud in 100/010/001), run in supercell 100/010/001
Crystal: 34 atoms, lattice volume = 671.718 Å³
Magnetization: 1.5000 μB (186.7500 up, 185.2500 down)
Absolute magnetization: 48.2006 μB (∫|ρ↑−ρ↓|, with the PAW one-centre terms)
E sigma→0 (E₀):  -98838.190422 eV


Classical Monte Carlo on the fitted couplings, without anisotropy, polymorph S693. Those that aren't determined keep the damped fit's own values. The order parameter m is the root of the spins' share in their strongest wavevector, and the other columns are the largest cell's. χ is from the net moment's mean square with nothing subtracted, so in a cell with a net moment it grows with the cell
T (K)  m, 896 spins  m, 1680 spins  m, 3584 spins  C (k_B a spin)  χ (μB/T a spin)  net moment / saturation  wavevector
19.3   0.748         0.910          0.883          1.00            6.27             0.116                    0 0 0.5
23.9   0.899         0.858          0.755          1.16            24.5             0.262                    0 0 0
31.6   0.874         0.828          0.857          1.11            2.95             0.100                    0 0 0.5
42     0.782         0.706          0.762          1.08            4.32             0.145                    0 0 0.5
51.9   0.723         0.766          0.712          1.32            8.93             0.233                    0 0 0
68.9   0.676         0.634          0.654          1.15            4                0.176                    0 0 0
85.2   0.594         0.620          0.651          1.28            2.86             0.162                    0 0 0
113    0.535         0.531          0.538          1.36            1.1              0.120                    0 0 0
150    0.385         0.362          0.327          1.46            0.14             0.048                    0 0 0
186    0.232         0.180          0.136          0.49            0.0147           0.017                    0.062 0 0.5

Peaks in that Monte Carlo, polymorph S693
spins  peak of m's variance (K)  maximum of smoothed C (K)  its height (k_B a spin)
896    42.75                     140                        1.49
1680   48.05                     91.5                       1.51
3584   61.16                     91.5                       1.55
peak of m's variance for 8 sets of couplings drawn from the fit's errors, each cooled through half as many temperatures, 896 spins (K): 41.03, 16.58, 99.93, 18.67, 70.65, 78.77, 73.16, 89.95
their standard deviation (K): 31.79
m at the lowest temperature (2 K), from the smallest cell to the largest: 0.956, 0.980, 0.986
the largest cell's strongest wavevector at the 38 temperatures below the peak: 0 0 0.5 at 34; 0 0 0 at 4
its highest m there: 0.986
changes of that wavevector where m > 0.7: 22.22–23.85 K, [0.0, 0.0, 0.5] to [0.0, 0.0, 0.0]; 23.85–25.6 K, [0.0, 0.0, 0.0] to [0.0, 0.0, 0.5]; 42.01–48.39 K, [0.0, 0.0, 0.5] to [0.0, 0.0, 0.0]; 51.94–55.75 K, [0.0, 0.0, 0.0] to [0.0, 0.0, 0.5]
m stays large well above the peak of its variance, so that peak may lie below the temperature at which the order is lost

The lowest order after its own relaxation in r²SCAN+U+D4, polymorph S693
state         atoms  volume (Å³ an atom)  space group  E (eV)        gap (eV)  moments (μB)
lowest order  34     19.604               P1           -99003.48289  0.0       S |m| 0.00 to 0.17 V +2.06,+2.51,+2.51,+2.05 Fe |m| 3.56 to 3.61



Our DFT code, the lowest of the runs with spin–orbit coupling, polymorph S693. Fully relativistic potentials give this energy a zero of its own.
  R²SCAN+U gives a shell that isn't half full too little orbital moment, in an f shell by several times, so its orbital and total
  moments here are unreliable
Magnetization: |M| = 18.4829 μB,  M = (+13.0612, +13.0776, +0.0108) μB
E sigma→0 (E₀):  -98931.757601 eV
--- Hubbard shell moments (per corrected site; Tr N in electrons; μ in μ_B) ---
  shell 0 (V): Tr N=3.5659  μ_S=(+2.0121, +2.0124, -0.0006)  μ_L=(-0.0454, -0.0440, +0.0209)  μ=(+1.9668, +1.9684, +0.0203)
  shell 1 (V): Tr N=3.5583  μ_S=(+2.0683, +2.0681, -0.0007)  μ_L=(-0.0287, -0.0382, -0.0102)  μ=(+2.0396, +2.0299, -0.0109)
  shell 2 (V): Tr N=3.5716  μ_S=(+2.0829, +2.0834, +0.0002)  μ_L=(-0.0329, -0.0246, +0.0024)  μ=(+2.0500, +2.0587, +0.0026)
  shell 3 (V): Tr N=3.5820  μ_S=(+2.0227, +2.0227, +0.0020)  μ_L=(-0.0326, -0.0233, -0.0015)  μ=(+1.9901, +1.9994, +0.0005)
  shell 4 (Fe): Tr N=6.2717  μ_S=(+2.5979, +2.5980, +0.0000)  μ_L=(+0.0417, +0.0528, +0.0017)  μ=(+2.6396, +2.6508, +0.0017)
  (the other shells' lines are left out)



Our DFT code, HSE06+D4, polymorph S693: the lowest order once more, with slower mixing, since none of the final hybrid runs ended in it. It is on the structure that r²SCAN+U+D4 relaxed, at 500 eV and on a 3×2×1 k-mesh
Crystal: 34 atoms, lattice volume = 666.525 Å³
Magnetization: 18.0000 μB (195.0000 up, 177.0000 down)
Absolute magnetization: 48.7046 μB (∫|ρ↑−ρ↓|, with the PAW one-centre terms)
E sigma→0 (E₀):  -98850.444578 eV
gap on that mesh (eV): 0.000
element  moment in r²SCAN+U (μB)  in HSE06 (μB)
V        +2.06                    +1.85
V        +2.51                    +2.31
V        +2.51                    +2.42
V        +2.05                    +1.89
Fe       +3.59                    +3.55
Fe       +3.61                    +3.56
Fe       -3.57                    -3.52
Fe       -3.58                    -3.53
Fe       +3.57                    +3.51
Fe       +3.59                    +3.56
Fe       +3.57                    +3.54
Fe       -3.58                    -3.52
Fe       -3.57                    -3.52
Fe       +3.56                    +3.51
this energy is below that of the earlier row "HSE06+D4, lowest order", so that run had converged to an excited state, and isn't the hybrid's ground state

Starting structure, polymorph S938, from a relaxation in r²SCAN+rVV10 that didn't meet its tolerances
atoms  volume (Å³ an atom)
34     18.087

Our DFT code, linear response in r²SCAN+U, polymorph S938, in a first state, with U in = Fe 4.0 eV, V 4.0 eV, cell repeated 2×1×1
Crystal: 68 atoms, lattice volume = 1229.933 Å³
The response gave no U.

Our DFT code, linear response in r²SCAN+U, polymorph S938, in the lowest state of the search below, with U in = Fe 4.0 eV, V 4.0 eV, cell repeated 2×1×1
Crystal: 68 atoms, lattice volume = 1229.933 Å³
The response gave no U.

U by element, polymorph S938. The U used comes from the state before the last search, as the mean over that element's sites, and the last column is how far it moves when recalculated in that search's lowest state
element  U used (eV)  from                           change (eV)
Fe       4.0          not calculated: a trial value  no usable value
V        4.0          not calculated: a trial value  no usable value

Occupation-matrix control in r²SCAN+U, polymorph S938, V with 0 electrons: 1 of 1 starts converged (the shell has 1 high-spin filling), and the lowest 1 are listed. Heights are counted from the state that the search began with, which lies below them all
start           above lowest (eV an ion)  gap (eV)  moments (μB)
↑ none, ↓ none  0.0640                    0.00      S |m| 0.11 to 0.18 V |m| 1.83 to 2.15 Fe |m| 3.53 to 3.61

Occupation-matrix control in r²SCAN+U, polymorph S938, Fe with 6 electrons: 9 of 9 starts converged (the shell has 5 high-spin fillings), and the lowest 9 are listed. Heights are counted from the state that the search began with, which lies below them all
start                         above lowest (eV an ion)  gap (eV)  moments (μB)
↑ z2 xz yz x2-y2 xy, ↓ xy     0.0430                    0.00      S |m| 0.05 to 0.18 V |m| 1.91 to 2.26 Fe |m| 3.54 to 3.61
↑ z2 xz yz x2-y2 xy, ↓ yz     0.0442                    0.00      S |m| 0.04 to 0.18 V |m| 1.91 to 2.26 Fe |m| 3.54 to 3.61
↑ z2 xz yz x2-y2 xy, ↓ xz     0.0450                    0.00      S |m| 0.05 to 0.18 V |m| 1.91 to 2.25 Fe |m| 3.54 to 3.61
↑ z2 xz yz x2-y2 xy, ↓ z2     0.0460                    0.00      S |m| 0.04 to 0.18 V |m| 1.91 to 2.26 Fe |m| 3.54 to 3.60
↑ z2 xz yz x2-y2 xy, ↓ x2-y2  0.0466                    0.00      S |m| 0.05 to 0.18 V |m| 1.91 to 2.20 Fe |m| 3.54 to 3.60
↑ xz yz x2-y2 xy, ↓ xz xy     0.4439                    0.00      S |m| 0.01 to 0.25 V |m| 1.85 to 1.88 Fe |m| 2.10 to 3.54
↑ xz yz x2-y2 xy, ↓ yz xy     0.6232                    0.00      S |m| 0.03 to 0.24 V |m| 1.84 to 1.88 Fe |m| 2.04 to 3.53
↑ xz x2-y2 xy, ↓ xz x2-y2 xy  0.9915                    0.00      S |m| 0.00 to 0.12 V |m| 1.86 to 2.19 Fe |m| 0.00 to 2.22
↑ xz yz xy, ↓ xz yz xy        0.9977                    0.00      S |m| 0.00 to 0.13 V |m| 1.87 to 2.25 Fe |m| 0.00 to 0.04

The routes to the ground state at that U, polymorph S938. Each is named for its start, which the run is free to leave. The fillings tried have the nominal charge's count of electrons, or one within an electron of it. Where none of them beat the state that the search began with, an element's lowest filling is that state's
route                          E (eV)         gap (eV)  moments (μB)
lowest of all                  -98997.32585   0.0       S |m| 0.00 to 0.15 V +1.91,+1.96,+2.26,+1.96 Fe |m| 3.45 to 3.56
each element's lowest filling  -98996.89931   0.0       S |m| 0.05 to 0.18 V +1.91,+1.96,+2.26,+1.97 Fe |m| 3.54 to 3.61
Our code's search              -98995.94395   0.0       S |m| 0.04 to 0.18 V +1.91,+1.96,+2.26,+1.96 Fe |m| 0.15 to 3.61
U-ramping                      not converged            none

Unlike fillings after relaxation of the cell and atoms in r²SCAN+U+D4, polymorph S938. The spin orders are calculated on filling 1
state      atoms  volume (Å³ an atom)  space group  E (eV)        gap (eV)  moments (μB)
filling 1  34     19.629               P1           -99004.51621  0.0       S |m| 0.03 to 0.15 V +1.99,+1.94,+2.48,+1.95 Fe |m| 3.61 to 3.65
filling 2  34     19.621               P1           -99004.51533  0.0       S |m| 0.03 to 0.15 V +1.99,+1.94,+2.48,+1.95 Fe |m| 3.61 to 3.64
filling 3  34     19.627               P1           -99004.51601  0.0       S |m| 0.03 to 0.15 V +1.99,+1.94,+2.48,+1.95 Fe |m| 3.61 to 3.64

The primitive cell to which the supercells and wavevectors below refer, and its spins, polymorph S938
a =   3.6276   0.0124  -0.0186  (Å; length 3.628)
b =   0.0134   6.2683  -0.0916  (Å; length 6.269)
c =  -0.2075  -1.3511  29.3712  (Å; length 29.403)
element  fractional position   moment (μB)
V        0.6063 0.8373 0.8093  +1.99
V        0.0554 0.8009 0.1932  +1.94
V        0.1069 0.3380 0.8086  +2.48
V        0.5550 0.3026 0.1933  +1.95
Fe       0.5947 0.8170 0.7037  +3.61
Fe       0.0642 0.8448 0.2994  +3.61
Fe       0.5881 0.1227 0.6034  +3.63
Fe       0.5702 0.7076 0.4004  +3.65
Fe       0.0773 0.5763 0.5015  +3.63
Fe       0.0980 0.3155 0.7049  +3.64
Fe       0.5606 0.3446 0.2993  +3.61
Fe       0.0895 0.6232 0.6035  +3.64
Fe       0.0702 0.2073 0.4004  +3.65
Fe       0.5822 0.0763 0.5016  +3.63


The order that is called the lowest from here on, polymorph S938
uuuudduuddduud in 100/010/001


Our DFT code, HSE06, polymorph S938, the lowest order, run in supercell 100/010/001
Crystal: 34 atoms, lattice volume = 667.396 Å³
Magnetization: 0.8333 μB (186.4167 up, 185.5833 down)
Absolute magnetization: 47.2209 μB (∫|ρ↑−ρ↓|, with the PAW one-centre terms)
E sigma→0 (E₀):  -98838.661251 eV

Our DFT code, HSE06, polymorph S938, a rival (ududdduuddduud in 100/010/001), run in supercell 100/010/001
Crystal: 34 atoms, lattice volume = 667.396 Å³
Magnetization: -7.1667 μB (182.4167 up, 189.5833 down)
Absolute magnetization: 47.3356 μB (∫|ρ↑−ρ↓|, with the PAW one-centre terms)
E sigma→0 (E₀):  -98838.595582 eV

That rival above the lowest order, polymorph S938. It is the closest among the orders that fit one supercell with the lowest, kept their moments before the hybrid and differ from it in the fitted pairs' alignments. The hybrid's difference is rounded to a hundredth of a meV
functional  meV a primitive cell
r²SCAN+U    6.754
HSE06       65.670
a hybrid run here has next to no gap, so its net moment needn't follow its count of spins, and the difference can include a change of band filling



The lowest order after its own relaxation in r²SCAN+U+D4, polymorph S938
state         atoms  volume (Å³ an atom)  space group  E (eV)       gap (eV)  moments (μB)
lowest order  34     19.418               P1           -99005.0833  0.0       S |m| 0.00 to 0.13 V +1.93,+1.87,+2.43,+1.88 Fe |m| 3.54 to 3.58



Our DFT code, the lowest of the runs with spin–orbit coupling, polymorph S938. Fully relativistic potentials give this energy a zero of its own.
  R²SCAN+U gives a shell that isn't half full too little orbital moment, in an f shell by several times, so its orbital and total
  moments here are unreliable
Magnetization: |M| = 0.7955 μB,  M = (+0.5636, +0.5615, -0.0026) μB
E sigma→0 (E₀):  -98933.752248 eV
--- Hubbard shell moments (per corrected site; Tr N in electrons; μ in μ_B) ---
  shell 0 (V): Tr N=3.4219  μ_S=(+1.6062, +1.6065, -0.0002)  μ_L=(-0.0160, -0.0211, +0.0054)  μ=(+1.5902, +1.5854, +0.0052)
  shell 1 (V): Tr N=3.4075  μ_S=(+1.5488, +1.5489, +0.0001)  μ_L=(-0.0258, -0.0256, -0.0006)  μ=(+1.5229, +1.5233, -0.0005)
  shell 2 (V): Tr N=3.6232  μ_S=(+2.0528, +2.0520, -0.0001)  μ_L=(-0.0173, -0.0213, +0.0002)  μ=(+2.0356, +2.0307, +0.0001)
  shell 3 (V): Tr N=3.4108  μ_S=(+1.5536, +1.5536, -0.0000)  μ_L=(-0.0260, -0.0247, -0.0003)  μ=(+1.5275, +1.5288, -0.0003)
  shell 4 (Fe): Tr N=6.2928  μ_S=(-2.5888, -2.5890, -0.0003)  μ_L=(-0.0336, -0.0400, -0.0087)  μ=(-2.6224, -2.6290, -0.0090)
  (the other shells' lines are left out)

On the structure relaxed in HSE06+D4, polymorph S938 (34 atoms, P1, 17.742 Å³ an atom). The gaps are between the points of a coarse k-mesh, and so are upper limits
method and order          E (eV)        gap (eV)  net moment (μB)  moments (μB)
HSE06+D4, lowest order    -98842.48749  0.0       0.67             S |m| 0.00 to 0.11 V +1.72,+1.84,+1.91,+1.71 Fe |m| 0.00 to 3.49
HSE06+D4, parallel spins  -98847.36264  0.0       32.67            V +1.74,+1.93,+1.93,+1.75 Fe |m| 0.15 to 3.51
runs in which some moments turned over or changed size, to under a third, and which so ended in another state than they started in: the first row; the second row
runs in which an ion fell to a lower spin than it had in that relaxation, so that their energies don't compare spin orders: the first row; the second row

The lowest order's own cell after that relaxation, and its moments over 0.3 μB, polymorph S938
a =   3.3522   0.0031   0.0034  (Å; length 3.352)
b =  -0.0030   6.2571   0.0198  (Å; length 6.257)
c =  -0.0119  -0.8388  28.7561  (Å; length 28.768)
element  fractional position   moment (μB)
V        0.5838 0.7870 0.8095  +1.71
V        0.0653 0.8352 0.1939  +1.84
V        0.0862 0.2872 0.8054  +1.85
V        0.5702 0.3340 0.1915  +1.71
Fe       0.5713 0.7802 0.7030  -3.48
Fe       0.0586 0.8553 0.2967  -3.43
Fe       0.5743 0.0936 0.6009  +1.80
Fe       0.5620 0.7064 0.3993  +3.45
Fe       0.0686 0.5554 0.5011  -3.44
Fe       0.0884 0.2771 0.7029  -3.44
Fe       0.5684 0.3571 0.2963  -3.47
Fe       0.0755 0.5946 0.6023  +3.41
Fe       0.0613 0.2048 0.3989  +3.44
Fe       0.5593 0.0553 0.5018  -3.46

Our DFT code, HSE06+D4, polymorph S938: the lowest order once more, with slower mixing, since none of the final hybrid runs ended in it. It is on the structure that r²SCAN+U+D4 relaxed, at 500 eV and on a 3×2×1 k-mesh
Crystal: 34 atoms, lattice volume = 660.220 Å³
Magnetization: 1.0000 μB (186.5000 up, 185.5000 down)
Absolute magnetization: 47.6785 μB (∫|ρ↑−ρ↓|, with the PAW one-centre terms)
E sigma→0 (E₀):  -98851.202615 eV
gap on that mesh (eV): 0.000
element  moment in r²SCAN+U (μB)  in HSE06 (μB)
V        +1.93                    +1.79
V        +1.87                    +1.77
V        +2.44                    +2.28
V        +1.88                    +1.77
Fe       -3.56                    -3.52
Fe       -3.56                    -3.52
Fe       +3.55                    +3.50
Fe       +3.55                    +3.50
Fe       -3.54                    -3.49
Fe       -3.58                    -3.52
Fe       -3.56                    -3.52
Fe       +3.56                    +3.51
Fe       +3.55                    +3.51
Fe       -3.54                    -3.50
this energy is below that of the earlier row "HSE06+D4, lowest order", so that run had converged to an excited state, and isn't the hybrid's ground state
